# A shear to the peak of the stress for S1: LuGa2W3

Its self-consistent runs, the preliminary ones and those for corrections included. Energies and band edges depend on the cutoff and k-points, and different programs and functionals share no zero
| Program | Functional | Cutoff (eV) | Cell | Å³/atom | k-points | Energy (eV) | Pressure (GPa) | Largest force (eV/Å) |
| --- | --- | --- | --- | --- | --- | --- | --- | --- |
| Our DFT code | r2scan+rvv10 | 500 | Lu4W12Ga8 | 17.083 | 33 | −214016.55146 | 0.005 | 0.0023 |
| Our DFT code | r2scan+rvv10 | 500 | Lu4W12Ga8 | 17.083 | 72 | −214016.53933 | −0.001 | 0.0530 |
| Our DFT code | r2scan+rvv10 | 500 | Lu4W12Ga8 | 17.083 | 52 | −214016.52242 | 0.016 | 0.0005 |
| Our DFT code | r2scan+rvv10 | 500 | Lu4W12Ga8 | 17.254 | 52 | −214016.48396 | −1.651 | 0.0010 |
| Our DFT code | r2scan+rvv10 | 500 | Lu4W12Ga8 | 17.254 | 52 | −214016.48475 | −1.720 | 0.0010 |
| Our DFT code | r2scan+rvv10 | 500 | Lu4W12Ga8 | 17.254 | 52 | −214016.48598 | −1.547 | 0.0007 |
| Our DFT code | r2scan+rvv10 | 500 | Lu4W12Ga8 | 17.084 | 52 | −214016.52245 | 0.000 | 0.0003 |
| Our DFT code | r2scan+rvv10 | 500 | Lu4W12Ga8 | 17.088 | 52 | −214016.21550 | 0.250 | 0.0014 |
| Our DFT code | r2scan+rvv10 | 500 | Lu4W12Ga8 | 17.117 | 52 | −214016.21735 | −0.011 | 0.0012 |
| Our DFT code | r2scan+rvv10 | 500 | Lu4W12Ga8 | 17.160 | 52 | −214015.28461 | 0.500 | 0.0017 |
| Our DFT code | r2scan+rvv10 | 500 | Lu4W12Ga8 | 17.213 | 52 | −214015.28982 | 0.020 | 0.0071 |
| Our DFT code | r2scan+rvv10 | 500 | Lu4W12Ga8 | 17.309 | 52 | −214013.94772 | 0.659 | 0.0085 |
| Our DFT code | r2scan+rvv10 | 500 | Lu4W12Ga8 | 17.383 | 52 | −214013.96129 | 0.054 | 0.0063 |
| Our DFT code | r2scan+rvv10 | 500 | Lu4W12Ga8 | 17.554 | 52 | −214015.92680 | −4.422 | 0.0085 |
| Our DFT code | r2scan+rvv10 | 500 | Lu4W12Ga8 | 17.038 | 52 | −214016.21171 | 0.031 | 0.0047 |
| Our DFT code | r2scan+rvv10 | 500 | Lu4W12Ga8 | 17.041 | 52 | −214016.21016 | 0.001 | 0.0090 |
| Our DFT code | r2scan+rvv10 | 500 | Lu4W12Ga8 | 17.298 | 52 | −214014.65596 | −0.056 | 0.0019 |
| Our DFT code | r2scan+rvv10 | 500 | Lu4W12Ga8 | 17.468 | 52 | −214013.27308 | 0.438 | 0.0026 |
| Our DFT code | r2scan+rvv10 | 500 | Lu4W12Ga8 | 17.519 | 52 | −214013.27861 | 0.031 | 0.0051 |
| Our DFT code | r2scan+rvv10 | 500 | Lu4W12Ga8 | 17.341 | 52 | −214014.31318 | −0.024 | 0.0081 |
| Our DFT code | r2scan+rvv10 | 500 | Lu4W12Ga8 | 17.451 | 52 | −214013.61237 | −0.013 | 0.0088 |
